# Searches of neighbouring compositions: KRb4Mg9Au4H27

DFT here is VASP in r²SCAN+rVV10. “The potential” is a learned interatomic potential.

KRb2Mg4H13Au2, as DFT relaxed it:
P1; a 7.052, b 8.786, c 11.089, α 70.8, β 82.7, γ 84.9
K 0.635 0.584 0.338
K 0.172 0.108 0.851
Rb 0.780 0.313 0.151
Rb 0.766 0.479 0.762
Rb 0.247 0.817 0.664
Rb 0.307 0.028 0.242
Mg 0.501 0.707 0.994
Mg 0.978 0.721 0.985
Mg 0.727 0.993 0.743
Mg 0.805 0.942 0.435
Mg 0.947 0.211 0.502
Mg 0.453 0.194 0.498
Mg 0.218 0.513 0.263
Mg 0.235 0.457 0.972
H 0.244 0.695 0.371
H 0.803 0.680 0.510
H 0.489 0.087 0.678
H 0.942 0.898 0.838
H 0.252 0.731 0.932
H 0.455 0.945 0.999
H 0.611 0.783 0.817
H 0.008 0.559 0.901
H 0.350 0.416 0.506
H 0.860 0.967 0.589
H 0.739 0.658 0.070
H 0.344 0.469 0.784
H 0.393 0.661 0.168
H 0.806 0.186 0.948
H 0.169 0.248 0.028
H 0.092 0.512 0.124
H 0.394 0.333 0.315
H 0.698 0.278 0.448
H 0.008 0.451 0.399
H 0.962 0.116 0.357
H 0.541 0.995 0.454
H 0.079 0.854 0.091
H 0.487 0.482 0.997
H 0.199 0.134 0.529
H 0.697 0.933 0.267
H 0.866 0.200 0.676
Au 0.346 0.438 0.646
Au 0.023 0.670 0.437
Au 0.886 0.892 0.177
Au 0.636 0.061 0.974
Rb has 7 to 10 H at 2.71–3.25 Å; K has 7 or 9 H at 2.58–2.99 Å; Mg has 4 to 6 H at 1.82–2.17 Å; Au has 2 H at 1.62–1.66 Å.

The relaxation of KRb2Mg4H13Au2 on the coarser k-mesh, printed by the script:
step   energy/eV  volume/Å³  force/(eV/Å)  pressure/GPa  cycles
   1  -409.46434    642.829        0.1144         0.113      17
   2  -409.44096    630.057        0.1166         0.737      24
   3  -409.47503    642.657        0.0232        -0.076      20

VASP's OSZICAR for KRb2Mg4H13Au2, on the final 4×3×3 k-mesh:
       N       E                     dE             d eps       ncg     rms          rms(c)
DAV:   1     0.232495084230E+04    0.23250E+04   -0.79827E+04  5736   0.137E+03
DAV:   2     0.920477310883E+02   -0.22329E+04   -0.20430E+04  7136   0.513E+02
DAV:   3    -0.425008577835E+03   -0.51706E+03   -0.49133E+03  9448   0.326E+02
DAV:   4    -0.485781657389E+03   -0.60773E+02   -0.59840E+02  9208   0.145E+02
DAV:   5    -0.492486076321E+03   -0.67044E+01   -0.66902E+01  9272   0.370E+01
DAV:   6    -0.493676415666E+03   -0.11903E+01   -0.11897E+01  9560   0.142E+01    0.207E+02
DAV:   7    -0.422620593443E+03    0.71056E+02   -0.17758E+01  8472   0.333E+01    0.106E+02
DAV:   8    -0.417747573311E+03    0.48730E+01   -0.58557E+00 10152   0.134E+01    0.232E+01
DAV:   9    -0.416572518836E+03    0.11751E+01   -0.12673E+00 10112   0.602E+00    0.204E+01
DAV:  10    -0.410957690640E+03    0.56148E+01   -0.69843E+00  9440   0.246E+01    0.157E+01
DAV:  11    -0.410286405671E+03    0.67128E+00   -0.52397E+00  9424   0.107E+01    0.149E+01
DAV:  12    -0.409662560526E+03    0.62385E+00   -0.14320E+00  9304   0.121E+01    0.429E+00
DAV:  13    -0.409434908553E+03    0.22765E+00   -0.66506E-01  8592   0.577E+00    0.236E+00
DAV:  14    -0.409490940437E+03   -0.56032E-01   -0.30457E-01  9112   0.195E+00    0.189E+00
DAV:  15    -0.409476715661E+03    0.14225E-01   -0.22417E-02  9616   0.151E+00    0.147E+00
DAV:  16    -0.409480092733E+03   -0.33771E-02   -0.28044E-02  9504   0.138E+00    0.228E+00
DAV:  17    -0.409482799156E+03   -0.27064E-02   -0.17560E-02  9880   0.102E+00    0.179E+00
DAV:  18    -0.409480703366E+03    0.20958E-02   -0.50392E-03  9864   0.642E-01    0.822E-01
DAV:  19    -0.409480102543E+03    0.60082E-03   -0.35519E-03  9928   0.354E-01    0.382E-01
DAV:  20    -0.409480052290E+03    0.50253E-04   -0.28951E-04  8384   0.141E-01    0.378E-01
DAV:  21    -0.409479656647E+03    0.39564E-03   -0.43002E-04  9624   0.224E-01    0.189E-01
DAV:  22    -0.409479650093E+03    0.65543E-05   -0.54809E-04  9576   0.205E-01    0.124E-01
DAV:  23    -0.409479626369E+03    0.23724E-04   -0.20023E-04  8352   0.119E-01    0.158E-01
DAV:  24    -0.409479620725E+03    0.56444E-05   -0.22038E-05  3928   0.463E-02
   1 F= -.40947962E+03 E0= -.40947962E+03  d E =-.222139E-57

KRb2Mg5H15Au2, as DFT relaxed it:
P1; a 6.731, b 7.526, c 7.550, α 67.1, β 79.0, γ 88.1
K 0.298 0.130 0.924
Rb 0.130 0.589 0.998
Rb 0.910 0.197 0.573
Mg 0.171 0.728 0.457
Mg 0.678 0.629 0.672
Mg 0.503 0.507 0.383
Mg 0.474 0.060 0.451
Mg 0.789 0.899 0.214
H 0.961 0.637 0.666
H 0.489 0.866 0.799
H 0.399 0.603 0.604
H 0.643 0.352 0.828
H 0.491 0.807 0.211
H 0.694 0.530 0.120
H 0.856 0.890 0.952
H 0.690 0.897 0.470
H 0.894 0.225 0.089
H 0.062 0.880 0.237
H 0.218 0.508 0.383
H 0.223 0.945 0.526
H 0.754 0.590 0.421
H 0.487 0.242 0.557
H 0.403 0.253 0.181
Au 0.618 0.757 0.978
Au 0.654 0.288 0.085
Rb has 7 or 9 H at 2.83–3.31 Å; K has 7 H at 2.63–3.01 Å; Mg has 4 to 6 H at 1.81–2.23 Å; Au has 4 H at 1.67–1.98 Å.

The relaxation of KRb2Mg5H15Au2 on the coarser k-mesh, printed by the script:
step   energy/eV  volume/Å³  force/(eV/Å)  pressure/GPa  cycles
   1  -216.04581    345.224        0.0829         0.267      12
   2   -216.0324    338.365         0.087         0.783       5
   3  -216.05677    346.359        0.1654        -0.086      16
   4   -216.0563    346.192        0.0978        -0.142      19
   5  -216.06089    345.811        0.0407        -0.092      20
   6    -216.062     345.54         0.083         -0.07      17
   7  -216.06286    345.333        0.0285        -0.086      15

VASP's OSZICAR for KRb2Mg5H15Au2, on the final 4×4×4 k-mesh:
       N       E                     dE             d eps       ncg     rms          rms(c)
DAV:   1     0.108147380707E+04    0.10815E+04   -0.42236E+04  6048   0.127E+03
DAV:   2    -0.130413268430E+02   -0.10945E+04   -0.99741E+03  7620   0.467E+02
DAV:   3    -0.235605628608E+03   -0.22256E+03   -0.21428E+03  9736   0.270E+02
DAV:   4    -0.257310986847E+03   -0.21705E+02   -0.21528E+02  9768   0.957E+01
DAV:   5    -0.259645990466E+03   -0.23350E+01   -0.23312E+01  9272   0.241E+01
DAV:   6    -0.260299741068E+03   -0.65375E+00   -0.65328E+00 10560   0.912E+00    0.528E+01
DAV:   7    -0.223362231906E+03    0.36938E+02   -0.90249E+00  9480   0.318E+01    0.294E+01
DAV:   8    -0.220306211938E+03    0.30560E+01   -0.27408E+00 10272   0.154E+01    0.251E+01
DAV:   9    -0.217624802016E+03    0.26814E+01   -0.45778E+00 10792   0.231E+01    0.184E+01
DAV:  10    -0.217168545903E+03    0.45626E+00   -0.16000E+00 10328   0.871E+00    0.156E+01
DAV:  11    -0.216465802310E+03    0.70274E+00   -0.65688E-01  9520   0.695E+00    0.710E+00
DAV:  12    -0.216061151942E+03    0.40465E+00   -0.79536E-01  9272   0.501E+00    0.338E+00
DAV:  13    -0.216092804618E+03   -0.31653E-01   -0.25734E-01 10600   0.279E+00    0.583E+00
DAV:  14    -0.216109246604E+03   -0.16442E-01   -0.10539E-02 10592   0.763E-01    0.737E+00
DAV:  15    -0.216087305323E+03    0.21941E-01   -0.45563E-02  9800   0.308E+00    0.454E+00
DAV:  16    -0.216094396437E+03   -0.70911E-02   -0.25468E-02  9296   0.777E-01    0.233E+00
DAV:  17    -0.216094312933E+03    0.83505E-04   -0.21732E-03  9728   0.516E-01    0.234E+00
DAV:  18    -0.216094068451E+03    0.24448E-03   -0.35443E-03 10008   0.942E-01    0.521E-01
DAV:  19    -0.216094233975E+03   -0.16552E-03   -0.17255E-03  8696   0.170E-01    0.486E-01
DAV:  20    -0.216094212805E+03    0.21171E-04   -0.96332E-05 10440   0.140E-01    0.428E-01
DAV:  21    -0.216094273740E+03   -0.60935E-04   -0.35596E-04  9792   0.243E-01    0.120E-01
DAV:  22    -0.216094302099E+03   -0.28360E-04   -0.13158E-04  8936   0.629E-02    0.537E-02
DAV:  23    -0.216094288135E+03    0.13964E-04   -0.23915E-05  7304   0.903E-02    0.483E-02
DAV:  24    -0.216094291982E+03   -0.38463E-05   -0.49114E-05  7336   0.570E-02
   1 F= -.21609429E+03 E0= -.21609429E+03  d E =-.394934E-63

MgAu3, as DFT relaxed it:
Cmcm; a 5.775, b 19.922, c 9.431, α 90.0, β 90.0, γ 90.0
Mg 8f 0.500 0.624 0.501
Mg 4c 0.500 0.960 0.750
Mg 4c 0.000 0.707 0.750
Au 8e 0.252 0.000 0.000
Au 8f 0.500 0.874 0.998
Au 8g 0.748 0.666 0.250
Au 8g 0.250 0.916 0.250
Au 8d 0.250 0.750 0.500
Au 4c 0.500 0.709 0.750
Au 4c 0.000 0.956 0.750
Mg has 12 neighbours at 2.85–2.90 Å; Au has 12 neighbours at 2.83–2.93 Å.

The relaxation of MgAu3 on the coarser k-mesh, printed by the script:
step    energy/eV  volume/Å³  force/(eV/Å)  pressure/GPa  cycles
   1  -1230.82362    563.046        0.0671         -4.35       9
   2  -1231.10967    547.601        0.0247        -1.097      12
   3  -1231.12685    542.536         0.014         0.154      12
   4  -1231.12707    543.102        0.0201         0.147      12
   5   -1231.0738     547.52        0.1468        -0.988      13
   6  -1231.12579    543.698        0.0121        -0.144      13
   7  -1231.12644    543.348        0.0137        -0.326      14
   8  -1231.10179    537.758        0.0345          1.38      12
   9  -1231.12675    542.293        0.0075          0.19      12
  10  -1231.12697    542.688         0.009          0.46      12
  11  -1230.92412    558.382         0.105        -3.437      14
  12  -1231.12543    544.228        0.0132        -0.256      12
  13  -1231.12665    543.611        0.0074        -0.156      17
  14  -1231.12699    542.484        0.0042         0.038      13

VASP's OSZICAR for MgAu3, on the final 6×4×4 k-mesh:
       N       E                     dE             d eps       ncg     rms          rms(c)
DAV:   1    -0.123143851602E+04   -0.12314E+04   -0.10447E+01 29756   0.199E+01    0.182E+01
DAV:   2    -0.123131276942E+04    0.12575E+00   -0.65056E-01 39080   0.595E+00    0.124E+01
DAV:   3    -0.123131724486E+04   -0.44754E-02   -0.22603E-01 36704   0.221E+00    0.107E+00
DAV:   4    -0.123130348059E+04    0.13764E-01   -0.50679E-02 37128   0.168E+00    0.326E-01
DAV:   5    -0.123130412313E+04   -0.64254E-03   -0.35604E-03 38544   0.385E-01    0.129E-01
DAV:   6    -0.123130421262E+04   -0.89487E-04   -0.16742E-04 31344   0.102E-01    0.547E-02
DAV:   7    -0.123130425598E+04   -0.43362E-04   -0.21620E-05 16192   0.357E-02    0.113E-02
DAV:   8    -0.123130426034E+04   -0.43580E-05   -0.96068E-06 13232   0.305E-02
   1 F= -.12313043E+04 E0= -.12312811E+04  d E =-.463983E-01

H, as DFT relaxed it:
I4/mmm; a 3.259, b 3.259, c 4.377, α 90.0, β 90.0, γ 90.0
H 4e 0.000 0.000 0.915
H–H contacts of 0.74 Å.

The relaxation of H on the coarser k-mesh, printed by the script:
step  energy/eV  volume/Å³  force/(eV/Å)  pressure/GPa  cycles
   1   -6.82099     34.557         0.032         -0.14       6
   2   -6.82119      33.87        0.0397        -0.134       6
   3   -6.82227     30.466        0.0217        -0.165       7
   4   -6.82317     26.447        0.0474        -0.107       7
   5   -6.82291     23.083        0.0153        -0.062       7
   6   -6.82331     23.448         0.062         -0.21       7
   7    -6.8239     23.704        0.0618        -0.221       7
   8   -6.82457     23.998        0.0832        -0.002       7
   9   -6.82453     23.014        0.0887         0.046       7
  10   -6.82455     22.412        0.0557         0.019       7
  11   -6.82479     22.331        0.0731          0.05       7
  12    -6.8253       22.6         0.022        -0.061       7
  13   -6.82558     22.986        0.0353        -0.061       7
  14   -6.82573     23.313        0.0418        -0.207       7
  15   -6.82569     23.245        0.0017        -0.133       7

VASP's OSZICAR for H, on the final 13×13×14 k-mesh:
       N       E                     dE             d eps       ncg     rms          rms(c)
DAV:   1    -0.682544084327E+01   -0.68254E+01   -0.38285E-02 18116   0.843E-01    0.783E-02
DAV:   2    -0.682555806311E+01   -0.11722E-03   -0.34638E-04 23470   0.702E-02    0.542E-02
DAV:   3    -0.682563466318E+01   -0.76600E-04   -0.16137E-04 18764   0.566E-02    0.111E-02
DAV:   4    -0.682563149611E+01    0.31671E-05   -0.13555E-05 18746   0.160E-02    0.622E-03
DAV:   5    -0.682563345421E+01   -0.19581E-05   -0.34416E-06 20342   0.898E-03    0.998E-04
DAV:   6    -0.682563343802E+01    0.16186E-07   -0.69192E-08 20876   0.119E-03
   1 F= -.68256334E+01 E0= -.68256334E+01  d E =-.284587E-10

The lowest states of the two searches for KRb3Mg6H19Au3, in the potential:
group  atoms  Å³/atom  meV/atom
P1        64    14.96       0.0
P1        32    15.15       0.2
P1        64    14.63       2.1
P1        64    14.74       2.3
P1        32    15.51       3.0
P1        32    15.25       3.1
P1        64    14.47      25.0
P1        32    14.82      25.3
P1        64    14.88      25.6
P1        64    14.89      25.8
P1        64    15.02      26.0
P1        64    15.03      26.4

The lowest of them:
P1; a 6.794, b 11.437, c 13.489, α 69.4, β 77.9, γ 88.8
K 0.832 0.846 0.104
K 0.815 0.793 0.614
Rb 0.958 0.430 0.317
Rb 0.210 0.833 0.302
Rb 0.365 0.188 0.492
Rb 0.965 0.401 0.827
Rb 0.221 0.818 0.803
Rb 0.410 0.181 0.017
Mg 0.804 0.167 0.649
Mg 0.573 0.397 0.637
Mg 0.331 0.621 0.615
Mg 0.454 0.515 0.351
Mg 0.694 0.634 0.434
Mg 0.087 0.494 0.538
Mg 0.825 0.158 0.208
Mg 0.590 0.401 0.142
Mg 0.348 0.631 0.110
Mg 0.460 0.502 0.853
Mg 0.705 0.624 0.934
Mg 0.103 0.497 0.038
H 0.553 0.226 0.655
H 0.300 0.609 0.255
H 0.163 0.977 0.452
H 0.439 0.790 0.603
H 0.612 0.450 0.474
H 0.065 0.110 0.712
H 0.963 0.598 0.429
H 0.227 0.417 0.447
H 0.055 0.607 0.615
H 0.875 0.364 0.622
H 0.615 0.585 0.591
H 0.293 0.438 0.637
H 0.665 0.010 0.507
H 0.797 0.799 0.431
H 0.682 0.634 0.295
H 0.378 0.628 0.458
H 0.590 0.997 0.246
H 0.554 0.382 0.788
H 0.935 0.173 0.511
H 0.589 0.229 0.171
H 0.298 0.592 0.761
H 0.221 0.994 0.918
H 0.453 0.806 0.097
H 0.620 0.439 0.980
H 0.009 0.192 0.307
H 0.975 0.591 0.926
H 0.236 0.406 0.955
H 0.075 0.632 0.099
H 0.889 0.380 0.132
H 0.627 0.590 0.087
H 0.304 0.447 0.138
H 0.815 0.098 0.952
H 0.792 0.800 0.924
H 0.690 0.617 0.799
H 0.394 0.625 0.954
H 0.630 0.987 0.715
H 0.554 0.395 0.289
H 0.013 0.101 0.124
Au 0.691 0.907 0.344
Au 0.306 0.884 0.523
Au 0.942 0.099 0.834
Au 0.709 0.898 0.822
Au 0.340 0.899 0.004
Au 0.849 0.105 0.418
Rb has 6 to 11 H at 2.67–3.36 Å; K has 5 or 6 H at 2.48–2.94 Å; Mg has 3 to 6 H at 1.80–2.23 Å; Au has 2 or 3 H at 1.63–1.89 Å.

The lowest states of the two searches for KRb2Mg5H15Au2, in the potential:
group  atoms  Å³/atom  meV/atom
P1        25    13.81       0.0
P1        50    13.76       1.1
P1        25    13.68       1.9
P1        50    15.83       1.9
P1        50    13.69       2.4
P1        50    13.67       2.5
P1        50    15.85       2.9
P1        25    13.68       3.1
P1        50    15.84       4.3
P1        25    15.14       6.4
P1        50    15.74       6.9
P1        50    15.95       7.2

The lowest of them:
P1; a 6.721, b 7.492, c 7.553, α 67.7, β 79.1, γ 88.1
K 0.304 0.119 0.925
Rb 0.132 0.581 0.002
Rb 0.905 0.198 0.579
Mg 0.166 0.728 0.461
Mg 0.676 0.637 0.673
Mg 0.503 0.509 0.386
Mg 0.471 0.067 0.440
Mg 0.793 0.905 0.212
H 0.959 0.642 0.668
H 0.491 0.839 0.806
H 0.398 0.612 0.599
H 0.639 0.360 0.826
H 0.496 0.809 0.206
H 0.695 0.524 0.125
H 0.860 0.886 0.951
H 0.687 0.904 0.467
H 0.891 0.218 0.087
H 0.063 0.876 0.238
H 0.218 0.509 0.384
H 0.222 0.952 0.519
H 0.753 0.587 0.429
H 0.488 0.242 0.556
H 0.404 0.254 0.177
Au 0.624 0.758 0.986
Au 0.654 0.294 0.078
Rb has 7 or 9 H at 2.83–3.30 Å; K has 7 H at 2.64–3.00 Å; Mg has 4 to 6 H at 1.80–2.16 Å; Au has 4 H at 1.68–1.92 Å.

The lowest states of the two searches for KRb2Mg6H18Au3, in the potential:
group  atoms  Å³/atom  meV/atom
P1        60    14.88       0.0
P1        60    14.89       0.2
P1        60    14.71       0.9
P1        60    14.65       1.2
P1        60    14.91       1.4
P1        60    14.91       1.5
P1        60    14.41      16.4
P-1       30    15.15      17.2
P1        30    15.42      17.4
P1        60    14.44      17.5
P1        60    14.43      18.1
P-1       60    14.17      18.4

The lowest of them:
P1; a 7.793, b 11.600, c 11.653, α 60.8, β 88.0, γ 77.0
K 0.594 0.120 0.362
K 0.000 0.432 0.333
Rb 0.297 0.815 0.334
Rb 0.771 0.175 0.664
Rb 0.420 0.811 0.680
Rb 0.062 0.467 0.680
Mg 0.859 0.874 0.144
Mg 0.173 0.066 0.971
Mg 0.512 0.133 0.991
Mg 0.528 0.887 0.972
Mg 0.179 0.280 0.045
Mg 0.507 0.393 0.998
Mg 0.824 0.471 0.019
Mg 0.845 0.214 0.004
Mg 0.527 0.548 0.198
Mg 0.857 0.800 0.833
Mg 0.174 0.803 0.989
Mg 0.174 0.551 0.019
H 0.278 0.957 0.895
H 0.733 0.297 0.106
H 0.074 0.391 0.121
H 0.586 0.059 0.885
H 0.745 0.511 0.149
H 0.269 0.224 0.914
H 0.624 0.820 0.862
H 0.080 0.124 0.104
H 0.140 0.737 0.575
H 0.958 0.756 0.331
H 0.547 0.354 0.372
H 0.231 0.528 0.458
H 0.608 0.291 0.912
H 0.099 0.643 0.115
H 0.413 0.731 0.088
H 0.952 0.369 0.938
H 0.085 0.897 0.089
H 0.618 0.535 0.904
H 0.952 0.165 0.883
H 0.410 0.467 0.113
H 0.479 0.084 0.599
H 0.288 0.014 0.409
H 0.603 0.843 0.457
H 0.793 0.915 0.634
H 0.941 0.614 0.923
H 0.403 0.978 0.079
H 0.744 0.054 0.096
H 0.234 0.711 0.894
H 0.424 0.214 0.109
H 0.953 0.898 0.883
H 0.266 0.448 0.929
H 0.728 0.802 0.090
H 0.700 0.466 0.621
H 0.646 0.627 0.297
H 0.893 0.180 0.421
H 0.091 0.265 0.600
Au 0.669 0.546 0.461
Au 0.966 0.830 0.598
Au 0.389 0.434 0.425
Au 0.090 0.094 0.419
Au 0.284 0.175 0.597
Au 0.779 0.796 0.397
Rb has 6 to 9 H at 2.70–3.33 Å; K has 7 or 8 H at 2.64–3.07 Å; Mg has 4 to 6 H at 1.76–2.15 Å; Au has 2 H at 1.62–1.66 Å.

The lowest states of the two searches for KRb3Mg6H18Au2, in the potential:
group  atoms  Å³/atom  meV/atom
P-1       60    14.94       0.0
P-1       60    14.94       0.1
P1        60    14.94       0.1
P-1       60    14.92       2.1
P1        60    13.90       2.1
P1        30    14.91       2.1
P1        30    14.99       4.0
P1        60    15.01       4.2
P1        60    15.01       4.3
P1        60    15.01       4.3
P1        60    15.01       4.3
P1        60    15.01       4.3

The lowest of them:
P-1; a 9.332, b 10.021, c 11.414, α 72.5, β 88.8, γ 62.8
K 2i 0.031 0.745 0.489
Rb 2i 0.752 0.011 0.745
Rb 2i 0.751 0.501 0.750
Rb 2i 0.462 0.250 0.019
Mg 2i 0.391 0.914 0.595
Mg 2i 0.736 0.744 0.240
Mg 2i 0.104 0.089 0.902
Mg 2i 0.430 0.428 0.600
Mg 2i 0.228 0.749 0.734
Mg 2i 0.937 0.423 0.103
H 2i 0.729 0.826 0.576
H 2i 0.537 0.725 0.236
H 2i 0.940 0.757 0.255
H 2i 0.770 0.182 0.921
H 2i 0.106 0.936 0.816
H 2i 0.167 0.413 0.833
H 2i 0.311 0.083 0.915
H 2i 0.730 0.384 0.072
H 2i 0.138 0.416 0.072
H 2i 0.396 0.064 0.683
H 2i 0.777 0.613 0.434
H 2i 0.963 0.776 0.977
H 2i 0.532 0.230 0.518
H 2i 0.027 0.734 0.733
H 2i 0.433 0.756 0.748
H 2i 0.687 0.403 0.344
H 2i 0.819 0.075 0.421
H 2i 0.637 0.413 0.576
Au 2i 0.641 0.792 0.468
Au 2i 0.861 0.206 0.033
Rb has 6 or 8 H at 2.79–3.18 Å; K has 8 H at 2.75–3.13 Å; Mg has 4 to 6 H at 1.84–2.19 Å; Au has 4 H at 1.68–1.82 Å.

The lowest states of the two searches for KRb2Mg6H17Au2, in the potential:
group  atoms  Å³/atom  meV/atom
P1        56    14.29       0.0
P1        56    14.24       1.0
P1        56    14.23       1.2
P1        56    14.23       1.2
P1        56    14.13       1.6
P1        56    15.12       2.5
P1        28    13.87       4.7
P1        28    13.89       5.3
P1        56    13.86       5.4
P1        56    13.90       6.2
P1        28    13.93       6.7
P1        28    14.64      10.8

The lowest of them:
P1; a 5.769, b 10.436, c 14.232, α 101.0, β 100.8, γ 101.9
K 0.794 0.155 0.635
K 0.294 0.656 0.635
Rb 0.365 0.351 0.838
Rb 0.996 0.502 0.028
Rb 0.866 0.851 0.838
Rb 0.496 0.002 0.028
Mg 0.458 0.093 0.364
Mg 0.570 0.777 0.454
Mg 0.175 0.981 0.511
Mg 0.243 0.808 0.260
Mg 0.086 0.086 0.175
Mg 0.781 0.869 0.277
Mg 0.958 0.593 0.364
Mg 0.071 0.277 0.454
Mg 0.675 0.481 0.511
Mg 0.743 0.308 0.260
Mg 0.586 0.586 0.175
Mg 0.281 0.369 0.277
H 0.105 0.919 0.358
H 0.367 0.896 0.798
H 0.662 0.236 0.959
H 0.303 0.112 0.660
H 0.978 0.116 0.811
H 0.378 0.860 0.528
H 0.449 0.101 0.489
H 0.010 0.119 0.493
H 0.880 0.878 0.523
H 0.307 0.987 0.228
H 0.722 0.699 0.333
H 0.023 0.017 0.044
H 0.806 0.995 0.205
H 0.912 0.738 0.191
H 0.560 0.912 0.357
H 0.463 0.751 0.188
H 0.246 0.692 0.345
H 0.605 0.420 0.358
H 0.867 0.396 0.798
H 0.162 0.736 0.959
H 0.804 0.612 0.660
H 0.478 0.616 0.811
H 0.878 0.360 0.528
H 0.949 0.601 0.489
H 0.511 0.619 0.493
H 0.380 0.378 0.523
H 0.807 0.487 0.228
H 0.222 0.199 0.333
H 0.523 0.517 0.044
H 0.306 0.495 0.205
H 0.412 0.238 0.191
H 0.060 0.412 0.357
H 0.963 0.251 0.188
H 0.746 0.192 0.345
Au 0.813 0.175 0.882
Au 0.339 0.005 0.730
Au 0.313 0.675 0.882
Au 0.840 0.505 0.730
Rb has 7 or 8 H at 2.80–3.26 Å; K has 5 H at 2.47–2.87 Å; Mg has 5 or 6 H at 1.78–2.20 Å; Au has 2 H at 1.63–1.65 Å.

The lowest states of the two searches for KRb2Mg4H13Au2, in the potential:
group  atoms  Å³/atom  meV/atom
P1        44    14.61       0.0
P1        44    14.77       0.1
P1        44    14.80       1.4
P1        44    14.57       1.7
P1        44    14.66       1.8
P1        44    16.11       1.8
P1        44    16.21       7.4
P1        22    16.04       7.6
P1        44    16.00       7.7
P-1       44    15.87       8.1
P-1       44    15.93       8.4
P1        44    15.89       8.6

The lowest of them:
P1; a 7.029, b 8.822, c 11.109, α 70.4, β 82.7, γ 84.9
K 0.632 0.584 0.339
K 0.169 0.107 0.854
Rb 0.780 0.314 0.150
Rb 0.767 0.481 0.762
Rb 0.248 0.819 0.665
Rb 0.306 0.029 0.244
Mg 0.502 0.705 0.994
Mg 0.977 0.720 0.983
Mg 0.727 0.991 0.742
Mg 0.805 0.943 0.436
Mg 0.947 0.212 0.502
Mg 0.453 0.193 0.498
Mg 0.218 0.512 0.261
Mg 0.236 0.456 0.973
H 0.244 0.696 0.371
H 0.803 0.683 0.508
H 0.489 0.084 0.677
H 0.942 0.899 0.839
H 0.252 0.732 0.933
H 0.457 0.943 0.997
H 0.613 0.782 0.818
H 0.011 0.559 0.900
H 0.351 0.412 0.509
H 0.861 0.966 0.590
H 0.740 0.655 0.069
H 0.345 0.476 0.782
H 0.395 0.658 0.168
H 0.801 0.189 0.949
H 0.172 0.248 0.028
H 0.093 0.509 0.124
H 0.392 0.332 0.316
H 0.698 0.278 0.447
H 0.009 0.452 0.399
H 0.961 0.117 0.357
H 0.541 0.996 0.454
H 0.075 0.847 0.093
H 0.487 0.482 0.996
H 0.198 0.134 0.528
H 0.699 0.939 0.265
H 0.866 0.199 0.676
Au 0.347 0.439 0.647
Au 0.022 0.671 0.436
Au 0.885 0.893 0.177
Au 0.634 0.063 0.974
Rb has 7 to 10 H at 2.70–3.24 Å; K has 7 or 9 H at 2.57–3.02 Å; Mg has 4 to 6 H at 1.81–2.17 Å; Au has 2 H at 1.62–1.65 Å.
